# Phonons of S9 in DFT: Ra2HoIn2I13

Calculated with VASP (r²SCAN+rVV10) and phonopy.

## The displacements

| Run | Atom | Displacement (Å) | Energy above the undisplaced cell (meV) | Restoring force over displacement (eV/Å²) | Electronic steps |
| --- | --- | --- | --- | --- | --- |
| 1 | In 1 | 0.0200 0.0001 0.0000 | 1.49 | 7.640 | 14 |
| 2 | In 1 | 0.0087 0.0180 0.0002 | 1.87 | 8.430 | 14 |
| 3 | In 1 | 0.0009 −0.0083 0.0182 | 1.80 | 7.904 | 13 |
| 4 | In 2 | 0.0200 0.0001 0.0000 | 1.43 | 6.840 | 14 |
| 5 | In 2 | 0.0087 0.0180 0.0002 | 1.32 | 6.167 | 14 |
| 6 | In 2 | 0.0009 −0.0083 0.0182 | 1.92 | 9.507 | 13 |
| 7 | In 3 | 0.0200 0.0001 0.0000 | 1.61 | 8.495 | 14 |
| 8 | In 3 | 0.0087 0.0180 0.0002 | 1.45 | 7.672 | 14 |
| 9 | In 3 | 0.0009 −0.0083 0.0182 | 1.67 | 7.461 | 14 |
| 10 | In 4 | 0.0200 0.0001 0.0000 | 1.39 | 6.136 | 14 |
| 11 | In 4 | 0.0087 0.0180 0.0002 | 1.52 | 6.723 | 14 |
| 12 | In 4 | 0.0009 −0.0083 0.0182 | 1.99 | 9.377 | 14 |
| 13 | I 5 | 0.0200 0.0001 0.0000 | 0.38 | 1.491 | 14 |
| 14 | I 5 | 0.0087 0.0180 0.0002 | 1.19 | 5.756 | 14 |
| 15 | I 5 | 0.0009 −0.0083 0.0182 | −0.82 | 1.044 | 13 |
| 16 | I 6 | 0.0200 0.0001 0.0000 | 0.36 | 2.658 | 14 |
| 17 | I 6 | 0.0087 0.0180 0.0002 | 0.20 | 2.334 | 14 |
| 18 | I 6 | 0.0009 −0.0083 0.0182 | 0.54 | 2.080 | 14 |
| 19 | I 7 | 0.0200 0.0001 0.0000 | 0.61 | 2.724 | 14 |
| 20 | I 7 | 0.0087 0.0180 0.0002 | 0.48 | 2.055 | 14 |
| 21 | I 7 | 0.0009 −0.0083 0.0182 | 0.17 | 2.392 | 14 |
| 22 | I 8 | 0.0200 0.0001 0.0000 | −0.74 | 2.284 | 14 |
| 23 | I 8 | 0.0087 0.0180 0.0002 | −0.45 | 1.916 | 14 |
| 24 | I 8 | 0.0009 −0.0083 0.0182 | 1.80 | 4.551 | 14 |
| 25 | I 9 | 0.0200 0.0001 0.0000 | 0.68 | 2.273 | 14 |
| 26 | I 9 | 0.0087 0.0180 0.0002 | 0.73 | 1.216 | 17 |
| 27 | I 9 | 0.0009 −0.0083 0.0182 | 0.29 | 4.608 | 15 |
| 28 | I 10 | 0.0200 0.0001 0.0000 | 0.79 | 3.877 | 14 |
| 29 | I 10 | 0.0087 0.0180 0.0002 | 0.89 | 1.823 | 14 |
| 30 | I 10 | 0.0009 −0.0083 0.0182 | 1.67 | 5.650 | 14 |
| 31 | I 11 | 0.0200 0.0001 0.0000 | 1.24 | 5.602 | 15 |
| 32 | I 11 | 0.0087 0.0180 0.0002 | 0.53 | 1.472 | 15 |
| 33 | I 11 | 0.0009 −0.0083 0.0182 | −0.81 | 2.749 | 16 |
| 34 | I 12 | 0.0200 0.0001 0.0000 | 0.97 | 1.846 | 13 |
| 35 | I 12 | 0.0087 0.0180 0.0002 | 0.72 | 3.914 | 14 |
| 36 | I 12 | 0.0009 −0.0083 0.0182 | 0.89 | 1.304 | 40 |
| 37 | I 13 | 0.0200 0.0001 0.0000 | 0.09 | 1.750 | 14 |
| 38 | I 13 | 0.0087 0.0180 0.0002 | −0.03 | 1.137 | 14 |
| 39 | I 13 | 0.0009 −0.0083 0.0182 | 2.04 | 6.447 | 14 |
| 40 | I 14 | 0.0200 0.0001 0.0000 | 1.09 | 4.277 | 16 |
| 41 | I 14 | 0.0087 0.0180 0.0002 | 1.20 | 4.912 | 14 |
| 42 | I 14 | 0.0009 −0.0083 0.0182 | 0.65 | 1.554 | 14 |
| 43 | I 15 | 0.0200 0.0001 0.0000 | −0.12 | 4.325 | 14 |
| 44 | I 15 | 0.0087 0.0180 0.0002 | 0.75 | 4.237 | 14 |
| 45 | I 15 | 0.0009 −0.0083 0.0182 | 0.31 | 4.227 | 14 |
| 46 | I 16 | 0.0200 0.0001 0.0000 | 1.06 | 5.748 | 27 |
| 47 | I 16 | 0.0087 0.0180 0.0002 | 1.00 | 3.850 | 14 |
| 48 | I 16 | 0.0009 −0.0083 0.0182 | 0.27 | 1.758 | 14 |
| 49 | I 17 | 0.0200 0.0001 0.0000 | 0.69 | 3.981 | 14 |
| 50 | I 17 | 0.0087 0.0180 0.0002 | 0.50 | 3.969 | 14 |
| 51 | I 17 | 0.0009 −0.0083 0.0182 | 0.30 | 2.799 | 14 |
| 52 | I 18 | 0.0200 0.0001 0.0000 | 0.52 | 1.339 | 14 |
| 53 | I 18 | 0.0087 0.0180 0.0002 | 1.16 | 5.242 | 14 |
| 54 | I 18 | 0.0009 −0.0083 0.0182 | −0.14 | 0.990 | 18 |
| 55 | I 19 | 0.0200 0.0001 0.0000 | 0.55 | 2.033 | 14 |
| 56 | I 19 | 0.0087 0.0180 0.0002 | 0.67 | 2.750 | 13 |
| 57 | I 19 | 0.0009 −0.0083 0.0182 | 0.20 | 1.974 | 14 |
| 58 | I 20 | 0.0200 0.0001 0.0000 | 0.47 | 2.380 | 14 |
| 59 | I 20 | 0.0087 0.0180 0.0002 | 0.49 | 2.589 | 14 |
| 60 | I 20 | 0.0009 −0.0083 0.0182 | 0.59 | 2.047 | 14 |
| 61 | I 21 | 0.0200 0.0001 0.0000 | −0.49 | 1.900 | 14 |
| 62 | I 21 | 0.0087 0.0180 0.0002 | −0.77 | 2.313 | 14 |
| 63 | I 21 | 0.0009 −0.0083 0.0182 | 2.19 | 5.118 | 14 |
| 64 | I 22 | 0.0200 0.0001 0.0000 | 0.80 | 1.198 | 14 |
| 65 | I 22 | 0.0087 0.0180 0.0002 | 0.99 | 2.353 | 13 |
| 66 | I 22 | 0.0009 −0.0083 0.0182 | 0.65 | 5.567 | 16 |
| 67 | I 23 | 0.0200 0.0001 0.0000 | 0.83 | 3.735 | 17 |
| 68 | I 23 | 0.0087 0.0180 0.0002 | 0.80 | 2.257 | 14 |
| 69 | I 23 | 0.0009 −0.0083 0.0182 | 1.09 | 3.422 | 14 |
| 70 | I 24 | 0.0200 0.0001 0.0000 | 1.09 | 5.279 | 14 |
| 71 | I 24 | 0.0087 0.0180 0.0002 | 0.45 | 1.351 | 14 |
| 72 | I 24 | 0.0009 −0.0083 0.0182 | 0.28 | 3.322 | 14 |
| 73 | I 25 | 0.0200 0.0001 0.0000 | 0.87 | 2.254 | 14 |
| 74 | I 25 | 0.0087 0.0180 0.0002 | 0.92 | 3.687 | 14 |
| 75 | I 25 | 0.0009 −0.0083 0.0182 | 0.74 | 0.855 | 14 |
| 76 | I 26 | 0.0200 0.0001 0.0000 | −0.11 | 1.090 | 15 |
| 77 | I 26 | 0.0087 0.0180 0.0002 | −0.02 | 1.713 | 14 |
| 78 | I 26 | 0.0009 −0.0083 0.0182 | 1.87 | 5.749 | 14 |
| 79 | I 27 | 0.0200 0.0001 0.0000 | 1.03 | 4.991 | 14 |
| 80 | I 27 | 0.0087 0.0180 0.0002 | 1.02 | 4.248 | 14 |
| 81 | I 27 | 0.0009 −0.0083 0.0182 | 0.87 | 2.219 | 14 |
| 82 | I 28 | 0.0200 0.0001 0.0000 | 0.85 | 4.382 | 14 |
| 83 | I 28 | 0.0087 0.0180 0.0002 | −0.06 | 4.288 | 14 |
| 84 | I 28 | 0.0009 −0.0083 0.0182 | 1.35 | 5.501 | 14 |
| 85 | I 29 | 0.0200 0.0001 0.0000 | 0.91 | 3.809 | 14 |
| 86 | I 29 | 0.0087 0.0180 0.0002 | 0.92 | 5.755 | 14 |
| 87 | I 29 | 0.0009 −0.0083 0.0182 | 0.34 | 1.904 | 14 |
| 88 | I 30 | 0.0200 0.0001 0.0000 | 0.65 | 3.978 | 14 |
| 89 | I 30 | 0.0087 0.0180 0.0002 | 0.64 | 3.991 | 14 |
| 90 | I 30 | 0.0009 −0.0083 0.0182 | 0.39 | 3.452 | 14 |
| 91 | Ho 31 | 0.0200 0.0001 0.0000 | 1.44 | 7.217 | 13 |
| 92 | Ho 31 | 0.0087 0.0180 0.0002 | 1.51 | 7.012 | 14 |
| 93 | Ho 31 | 0.0009 −0.0083 0.0182 | 1.32 | 7.533 | 14 |
| 94 | Ho 32 | 0.0200 0.0001 0.0000 | 1.55 | 7.054 | 14 |
| 95 | Ho 32 | 0.0087 0.0180 0.0002 | 1.39 | 7.246 | 14 |
| 96 | Ho 32 | 0.0009 −0.0083 0.0182 | 1.27 | 7.614 | 14 |
| 97 | Ra 33 | 0.0200 0.0001 0.0000 | 1.46 | 2.337 | 14 |
| 98 | Ra 33 | 0.0087 0.0180 0.0002 | 0.50 | 2.849 | 14 |
| 99 | Ra 33 | 0.0009 −0.0083 0.0182 | 0.77 | 2.187 | 14 |
| 100 | Ra 34 | 0.0200 0.0001 0.0000 | −0.06 | 2.588 | 14 |
| 101 | Ra 34 | 0.0087 0.0180 0.0002 | 0.80 | 2.983 | 14 |
| 102 | Ra 34 | 0.0009 −0.0083 0.0182 | 0.03 | 2.723 | 14 |
| 103 | Ra 35 | 0.0200 0.0001 0.0000 | 0.96 | 2.964 | 14 |
| 104 | Ra 35 | 0.0087 0.0180 0.0002 | 0.20 | 2.551 | 14 |
| 105 | Ra 35 | 0.0009 −0.0083 0.0182 | 0.13 | 2.513 | 14 |
| 106 | Ra 36 | 0.0200 0.0001 0.0000 | 0.63 | 2.865 | 14 |
| 107 | Ra 36 | 0.0087 0.0180 0.0002 | 1.60 | 2.364 | 14 |
| 108 | Ra 36 | 0.0009 −0.0083 0.0182 | −0.16 | 2.670 | 14 |
| 109 | In 1 | −0.0200 −0.0001 −0.0000 | 1.54 | 7.558 | 14 |
| 110 | In 1 | −0.0087 −0.0180 −0.0002 | 1.53 | 8.616 | 14 |
| 111 | In 1 | −0.0009 0.0083 −0.0182 | 1.31 | 7.679 | 14 |
| 112 | In 2 | −0.0200 −0.0001 −0.0000 | 1.29 | 6.893 | 14 |
| 113 | In 2 | −0.0087 −0.0180 −0.0002 | 1.18 | 6.323 | 14 |
| 114 | In 2 | −0.0009 0.0083 −0.0182 | 1.81 | 9.210 | 14 |
| 115 | In 3 | −0.0200 −0.0001 −0.0000 | 1.82 | 8.656 | 14 |
| 116 | In 3 | −0.0087 −0.0180 −0.0002 | 1.63 | 7.663 | 14 |
| 117 | In 3 | −0.0009 0.0083 −0.0182 | 1.34 | 7.639 | 14 |
| 118 | In 4 | −0.0200 −0.0001 −0.0000 | 1.10 | 6.279 | 14 |
| 119 | In 4 | −0.0087 −0.0180 −0.0002 | 1.20 | 6.880 | 14 |
| 120 | In 4 | −0.0009 0.0083 −0.0182 | 1.72 | 9.276 | 15 |
| 121 | I 5 | −0.0200 −0.0001 −0.0000 | 0.20 | 1.450 | 14 |
| 122 | I 5 | −0.0087 −0.0180 −0.0002 | 1.04 | 5.594 | 14 |
| 123 | I 5 | −0.0009 0.0083 −0.0182 | 1.24 | 1.015 | 14 |
| 124 | I 6 | −0.0200 −0.0001 −0.0000 | 0.64 | 2.565 | 14 |
| 125 | I 6 | −0.0087 −0.0180 −0.0002 | 0.74 | 2.391 | 14 |
| 126 | I 6 | −0.0009 0.0083 −0.0182 | 0.29 | 2.119 | 14 |
| 127 | I 7 | −0.0200 −0.0001 −0.0000 | 0.47 | 2.662 | 14 |
| 128 | I 7 | −0.0087 −0.0180 −0.0002 | 0.31 | 2.015 | 14 |
| 129 | I 7 | −0.0009 0.0083 −0.0182 | 0.80 | 2.456 | 31 |
| 130 | I 8 | −0.0200 −0.0001 −0.0000 | 1.67 | 2.291 | 14 |
| 131 | I 8 | −0.0087 −0.0180 −0.0002 | 1.23 | 1.913 | 14 |
| 132 | I 8 | −0.0009 0.0083 −0.0182 | 0.05 | 4.738 | 14 |
| 133 | I 9 | −0.0200 −0.0001 −0.0000 | 0.25 | 2.348 | 14 |
| 134 | I 9 | −0.0087 −0.0180 −0.0002 | −0.24 | 1.191 | 14 |
| 135 | I 9 | −0.0009 0.0083 −0.0182 | 1.57 | 4.568 | 14 |
| 136 | I 10 | −0.0200 −0.0001 −0.0000 | 0.79 | 3.961 | 14 |
| 137 | I 10 | −0.0087 −0.0180 −0.0002 | −0.15 | 1.880 | 14 |
| 138 | I 10 | −0.0009 0.0083 −0.0182 | 0.64 | 5.906 | 14 |
| 139 | I 11 | −0.0200 −0.0001 −0.0000 | 0.98 | 5.475 | 14 |
| 140 | I 11 | −0.0087 −0.0180 −0.0002 | 0.06 | 1.457 | 14 |
| 141 | I 11 | −0.0009 0.0083 −0.0182 | 1.86 | 2.706 | 14 |
| 142 | I 12 | −0.0200 −0.0001 −0.0000 | −0.22 | 1.913 | 14 |
| 143 | I 12 | −0.0087 −0.0180 −0.0002 | 0.86 | 3.924 | 14 |
| 144 | I 12 | −0.0009 0.0083 −0.0182 | −0.42 | 1.245 | 40 |
| 145 | I 13 | −0.0200 −0.0001 −0.0000 | 0.60 | 1.704 | 14 |
| 146 | I 13 | −0.0087 −0.0180 −0.0002 | 0.48 | 1.106 | 14 |
| 147 | I 13 | −0.0009 0.0083 −0.0182 | 0.63 | 6.843 | 14 |
| 148 | I 14 | −0.0200 −0.0001 −0.0000 | 0.63 | 4.369 | 14 |
| 149 | I 14 | −0.0087 −0.0180 −0.0002 | 0.82 | 5.212 | 14 |
| 150 | I 14 | −0.0009 0.0083 −0.0182 | −0.03 | 1.526 | 14 |
| 151 | I 15 | −0.0200 −0.0001 −0.0000 | 1.83 | 4.366 | 14 |
| 152 | I 15 | −0.0087 −0.0180 −0.0002 | 0.94 | 4.144 | 14 |
| 153 | I 15 | −0.0009 0.0083 −0.0182 | 1.35 | 4.073 | 14 |
| 154 | I 16 | −0.0200 −0.0001 −0.0000 | 1.21 | 5.530 | 14 |
| 155 | I 16 | −0.0087 −0.0180 −0.0002 | 0.53 | 3.820 | 14 |
| 156 | I 16 | −0.0009 0.0083 −0.0182 | 0.42 | 1.759 | 14 |
| 157 | I 17 | −0.0200 −0.0001 −0.0000 | 0.94 | 4.088 | 14 |
| 158 | I 17 | −0.0087 −0.0180 −0.0002 | 1.13 | 4.132 | 14 |
| 159 | I 17 | −0.0009 0.0083 −0.0182 | 0.81 | 2.729 | 14 |
| 160 | I 18 | −0.0200 −0.0001 −0.0000 | 0.01 | 1.340 | 14 |
| 161 | I 18 | −0.0087 −0.0180 −0.0002 | 0.91 | 5.083 | 14 |
| 162 | I 18 | −0.0009 0.0083 −0.0182 | 0.54 | 0.988 | 14 |
| 163 | I 19 | −0.0200 −0.0001 −0.0000 | 0.25 | 1.998 | 14 |
| 164 | I 19 | −0.0087 −0.0180 −0.0002 | 0.40 | 2.837 | 14 |
| 165 | I 19 | −0.0009 0.0083 −0.0182 | 0.58 | 1.999 | 19 |
| 166 | I 20 | −0.0200 −0.0001 −0.0000 | 0.48 | 2.351 | 14 |
| 167 | I 20 | −0.0087 −0.0180 −0.0002 | 0.53 | 2.549 | 14 |
| 168 | I 20 | −0.0009 0.0083 −0.0182 | 0.22 | 2.075 | 14 |
| 169 | I 21 | −0.0200 −0.0001 −0.0000 | 1.26 | 1.960 | 14 |
| 170 | I 21 | −0.0087 −0.0180 −0.0002 | 1.69 | 2.266 | 14 |
| 171 | I 21 | −0.0009 0.0083 −0.0182 | −0.14 | 5.307 | 14 |
| 172 | I 22 | −0.0200 −0.0001 −0.0000 | −0.31 | 1.212 | 14 |
| 173 | I 22 | −0.0087 −0.0180 −0.0002 | −0.05 | 2.390 | 14 |
| 174 | I 22 | −0.0009 0.0083 −0.0182 | 1.54 | 5.350 | 14 |
| 175 | I 23 | −0.0200 −0.0001 −0.0000 | 0.66 | 3.748 | 14 |
| 176 | I 23 | −0.0087 −0.0180 −0.0002 | 0.11 | 2.294 | 14 |
| 177 | I 23 | −0.0009 0.0083 −0.0182 | 0.30 | 3.485 | 14 |
| 178 | I 24 | −0.0200 −0.0001 −0.0000 | 0.98 | 5.144 | 13 |
| 179 | I 24 | −0.0087 −0.0180 −0.0002 | 0.08 | 1.302 | 14 |
| 180 | I 24 | −0.0009 0.0083 −0.0182 | 1.03 | 3.254 | 14 |
| 181 | I 25 | −0.0200 −0.0001 −0.0000 | 0.03 | 2.291 | 14 |
| 182 | I 25 | −0.0087 −0.0180 −0.0002 | 0.58 | 3.739 | 14 |
| 183 | I 25 | −0.0009 0.0083 −0.0182 | −0.39 | 0.883 | 14 |
| 184 | I 26 | −0.0200 −0.0001 −0.0000 | 0.53 | 1.084 | 14 |
| 185 | I 26 | −0.0087 −0.0180 −0.0002 | 0.70 | 1.674 | 14 |
| 186 | I 26 | −0.0009 0.0083 −0.0182 | 0.45 | 5.996 | 14 |
| 187 | I 27 | −0.0200 −0.0001 −0.0000 | 1.00 | 5.134 | 14 |
| 188 | I 27 | −0.0087 −0.0180 −0.0002 | 0.72 | 4.422 | 14 |
| 189 | I 27 | −0.0009 0.0083 −0.0182 | 0.01 | 2.165 | 14 |
| 190 | I 28 | −0.0200 −0.0001 −0.0000 | 0.86 | 4.233 | 14 |
| 191 | I 28 | −0.0087 −0.0180 −0.0002 | 1.78 | 4.287 | 14 |
| 192 | I 28 | −0.0009 0.0083 −0.0182 | 0.81 | 5.298 | 13 |
| 193 | I 29 | −0.0200 −0.0001 −0.0000 | 0.59 | 3.802 | 14 |
| 194 | I 29 | −0.0087 −0.0180 −0.0002 | 1.32 | 5.480 | 14 |
| 195 | I 29 | −0.0009 0.0083 −0.0182 | 0.42 | 1.913 | 14 |
| 196 | I 30 | −0.0200 −0.0001 −0.0000 | 0.97 | 4.118 | 14 |
| 197 | I 30 | −0.0087 −0.0180 −0.0002 | 0.99 | 4.144 | 14 |
| 198 | I 30 | −0.0009 0.0083 −0.0182 | 0.98 | 3.406 | 14 |
| 199 | Ho 31 | −0.0200 −0.0001 −0.0000 | 1.44 | 7.155 | 16 |
| 200 | Ho 31 | −0.0087 −0.0180 −0.0002 | 1.27 | 6.902 | 14 |
| 201 | Ho 31 | −0.0009 0.0083 −0.0182 | 1.69 | 7.540 | 14 |
| 202 | Ho 32 | −0.0200 −0.0001 −0.0000 | 1.24 | 6.920 | 14 |
| 203 | Ho 32 | −0.0087 −0.0180 −0.0002 | 1.50 | 7.190 | 14 |
| 204 | Ho 32 | −0.0009 0.0083 −0.0182 | 1.77 | 7.619 | 15 |
| 205 | Ra 33 | −0.0200 −0.0001 −0.0000 | −0.53 | 2.287 | 14 |
| 206 | Ra 33 | −0.0087 −0.0180 −0.0002 | 0.65 | 2.854 | 14 |
| 207 | Ra 33 | −0.0009 0.0083 −0.0182 | 0.13 | 2.272 | 14 |
| 208 | Ra 34 | −0.0200 −0.0001 −0.0000 | 1.10 | 2.606 | 14 |
| 209 | Ra 34 | −0.0087 −0.0180 −0.0002 | 0.39 | 2.940 | 14 |
| 210 | Ra 34 | −0.0009 0.0083 −0.0182 | 1.05 | 2.690 | 14 |
| 211 | Ra 35 | −0.0200 −0.0001 −0.0000 | 0.22 | 2.952 | 14 |
| 212 | Ra 35 | −0.0087 −0.0180 −0.0002 | 0.83 | 2.588 | 14 |
| 213 | Ra 35 | −0.0009 0.0083 −0.0182 | 0.87 | 2.496 | 18 |
| 214 | Ra 36 | −0.0200 −0.0001 −0.0000 | 0.51 | 2.848 | 20 |
| 215 | Ra 36 | −0.0087 −0.0180 −0.0002 | −0.66 | 2.325 | 14 |
| 216 | Ra 36 | −0.0009 0.0083 −0.0182 | 1.23 | 2.679 | 14 |

## The run that the report quotes

```
DAV:   7    -0.108933561093E+04    0.16972E-03   -0.24913E-03   720   0.351E-01    0.235E-01
DAV:   8    -0.108933567191E+04   -0.60972E-04   -0.94407E-04   720   0.252E-01    0.133E-01
DAV:   9    -0.108933569413E+04   -0.22228E-04   -0.30339E-04   720   0.133E-01    0.835E-02
DAV:  10    -0.108933570271E+04   -0.85794E-05   -0.13008E-04   720   0.961E-02    0.543E-02
DAV:  11    -0.108933570347E+04   -0.75987E-06   -0.79704E-05   720   0.639E-02    0.399E-02
DAV:  12    -0.108933570615E+04   -0.26772E-05   -0.34221E-05   600   0.443E-02    0.213E-02
DAV:  13    -0.108933570709E+04   -0.94016E-06   -0.95562E-06   360   0.271E-02
   1 F= -.10893357E+04 E0= -.10893357E+04  d E =-.172388E-13
```

```
  FREE ENERGIE OF THE ION-ELECTRON SYSTEM (eV)
  ---------------------------------------------------
  free  energy   TOTEN  =     -1089.33570709 eV

  energy  without entropy=    -1089.33570709  energy(sigma->0) =    -1089.33570709
 POSITION                                       TOTAL-FORCE (eV/Angst)
 -----------------------------------------------------------------------------------
      3.18506     -4.98023     12.37042         0.000368     -0.012979     -0.012758
      9.53703     -0.72313      2.39914        -0.051936      0.040066     -0.190433
      5.23022      3.60040      5.06646         0.004497      0.002179     -0.012283
     12.49998      0.84606      9.76079        -0.006425     -0.006222     -0.005403
     12.76821     -1.75746      8.91842        -0.004876     -0.001849      0.055723
      9.08974     -4.90027     11.49889         0.006168      0.011674     -0.003603
      5.33697     -0.32368     10.78929        -0.004530     -0.002652      0.014326
      6.47393     -2.63885     13.98190         0.059268      0.017795     -0.043365
      7.81941     -2.53375      8.15699        -0.010123     -0.021284      0.023281
      9.61758      3.66508     14.14565         0.002729     -0.028383     -0.043609
      7.30665      0.67687      1.57221         0.040484     -0.039751      0.088349
     15.81167      5.62212      6.78124        -0.030006      0.020266     -0.023145
     10.23255     -0.56110      4.96663         0.048205      0.014838      0.092442
      9.46985     -0.69946     11.73234        -0.010611     -0.004737     -0.021461
      4.95423     -4.41340     10.27707         0.050652     -0.017198      0.016944
      2.94216      2.80258      3.79658         0.004635     -0.016056     -0.002359
     11.58857      0.58030      0.91619        -0.028465     -0.009543      0.043886
     14.56726      7.03754      1.17747        -0.014265      0.005290      0.027815
     10.34736      3.52428      3.46920        -0.006319     -0.002719      0.012231
      2.92566     -1.28683      4.13628        -0.000657      0.002520     -0.009024
      8.77780      5.54096      6.68355         0.043592      0.047820     -0.044602
      9.43010      6.75037      0.86626        -0.026895     -0.015198      0.020864
      6.83240      1.59214      5.96820        -0.004258     -0.017860     -0.027867
     10.33494      1.98588      8.49119        -0.003514     -0.008832      0.014827
     13.38933     -2.64241     13.30843        -0.020904      0.002600     -0.030337
     12.93726      1.36520     12.35468         0.016098      0.013248     -0.036323
     11.81714      7.40645      4.43799         0.002215     -0.005362     -0.027041
      6.50416      4.96964      2.98371         0.001679      0.051812      0.010146
      6.42632      3.49845     11.17397        -0.008661      0.016320      0.008401
     14.55443      2.14911      8.30456         0.007707      0.005978      0.016921
      7.30710     -2.60437     11.10142        -0.001101     -0.007985      0.010462
      9.16090      6.29241      3.80601        -0.012147      0.002113      0.012219
      6.99703      1.01786     13.79278        -0.051054      0.034415      0.000051
      9.99560     -3.41975     14.61441         0.030189     -0.035253      0.018108
      4.65688     -1.13387      7.24317        -0.019088      0.026724      0.035679
     12.29363      4.40924      6.45959        -0.002650     -0.061797      0.010938
 -----------------------------------------------------------------------------------
    total drift:                                0.000709     -0.002390      0.000088
```
